# The study of a defect in HSE06 for F1-1: Y3Ga5B8O24

Its self-consistent runs, the preliminary ones and those for corrections included. Energies and band edges depend on the cutoff and k-points, and different programs and functionals share no zero. A gap that is reported also takes in k-points off these meshes
| Program | Functional | Cutoff (eV) | Cell | Å³/atom | k-points | Energy (eV) | Band edges on its mesh (eV) | Pressure (GPa) | Largest force (eV/Å) |
| --- | --- | --- | --- | --- | --- | --- | --- | --- | --- |
| Our DFT code | r2scan+rvv10 | 500 | Y3Ga5B8O24 | 9.689 | 16 | −45457.56955 | 6.8926 12.0038 | −0.294 | 0.1043 |
| Our DFT code | r2scan+rvv10 | 500 | Y3Ga5B8O24 | 9.667 | 16 | −45457.57289 | 6.9215 12.0773 | 0.001 | 0.0012 |
| Our DFT code | r2scan+rvv10 | 500 | Y3Ga5B8O24 | 9.667 | 50 | −45457.57295 | 6.9688 12.0773 | 0.001 | 0.0012 |
| Our DFT code | r2scan (the frozen core as stored) | 500 | Y3Ga5B8O24 | 9.667 | 16 | −45474.91406 | 6.9293 12.1171 | 1.142 | 0.0646 |
| Our DFT code | r2scan (the frozen core as stored) | 500 | Y3Ga5B8O24 | 9.667 | 50 | −45474.91411 | 6.9764 12.1171 | 1.142 | 0.0646 |
| Our DFT code | r2scan (the frozen core as stored) | 500 | Y3Ga5B8O24 | 9.667 | 50 | −45474.91411 | 6.9764 12.1171 |  |  |
| Our DFT code | hse06 (the frozen core as stored) | 500 | Y3Ga5B8O24 | 9.667 | 10 | −45374.77962 | 6.0925 12.4545 |  |  |
| Our DFT code | r2scan (the frozen core as stored) | 500 | Y3Ga5B8O24 | 9.667 | 26 | −45474.91409 | 6.9764 12.1171 | 1.142 | 0.0646 |
| VASP | r2scan | 420 | Y3Ga5B8O24 | 9.667 | 26 | −429.15456 |  | −1.055 | 0.0722 |
| VASP | r2scan+rvv10 | 420 | Y3Ga5B8O24 | 9.667 | 26 | −422.27168 |  | −2.301 | 0.0777 |
| Our DFT code | r2scan | 500 | Y3Ga5B8O24 | 9.667 | 16 | −45474.85726 | 6.9333 12.1215 | 1.248 | 0.0532 |
| Our DFT code | r2scan | 500 | Y3Ga5B8O24 | 9.667 | 50 | −45474.85732 | 6.9805 12.1215 | 1.248 | 0.0532 |
| Our DFT code | r2scan | 500 | Y3Ga5B8O24 | 9.667 | 16 | −45474.85726 | 6.9333 12.1215 |  |  |

Its other runs
| Program | Run | Functional | Cutoff or basis | Atoms | k-mesh | Charge | Energy (eV) | Levels round the gap (eV) |
| --- | --- | --- | --- | --- | --- | --- | --- | --- |
| VASP | supercell | pbesol | 420 eV | 80 | one point |  | −641.89457 | 1.908 2.008 6.720 7.401 |
| VASP | supercell | pbesol | 420 eV | 79 | one point | +2 | −640.86963 | 1.877 1.941 6.586 6.934 |
| VASP | supercell | pbesol | 420 eV | 79 | one point | +2 | −640.45430 | 1.888 2.010 6.159 6.883 |
| VASP | supercell | pbesol | 420 eV | 79 | one point | +2 | −639.77899 | 1.889 1.967 6.011 6.838 |
| VASP | supercell | pbesol | 420 eV | 79 | one point |  | −630.89695 | 2.024 2.830 6.562 6.755 |
| VASP | supercell | pbesol | 420 eV | 79 | one point | -2 | −618.86401 | 2.677 5.546 6.670 7.227 |
| VASP | supercell | pbesol | 420 eV | 79 | one point |  | −630.02106 | 2.055 4.060 6.733 7.170 |
| VASP | supercell | pbesol | 420 eV | 79 | one point | -1 | −624.76926 | 2.561 5.675 6.703 7.275; 2.012 2.743 6.324 6.723 |
| VASP | supercell | pbesol | 420 eV | 79 | one point | -1 | −624.76860 | 2.574 5.662 6.700 7.273; 2.022 2.757 6.311 6.720 |
| VASP | supercell | pbesol | 420 eV | 79 | one point | -1 | −624.76539 | 2.596 5.697 6.701 7.279; 2.014 2.780 6.345 6.721 |
| VASP | supercell | pbesol | 420 eV | 79 | one point | +1 | −634.88031 | 1.919 5.174 6.697 7.237; 1.856 1.926 6.120 6.737 |
| VASP | supercell | pbesol | 420 eV | 79 | one point | +1 | −634.89771 | 1.901 3.961 6.670 6.830; 1.852 1.905 5.340 6.695 |
| VASP | supercell | pbesol | 420 eV | 79 | one point | +1 | −634.88009 | 1.910 5.165 6.695 7.238; 1.855 1.918 6.110 6.734 |
| VASP | supercell | r2scan+rvv10 | 420 eV | 80 | one point |  | −844.53360 | 2.312 2.395 7.933 8.602 |
| VASP | supercell | r2scan+rvv10 | 420 eV | 79 | one point | +2 | −843.83793 | 2.291 2.357 7.626 8.006 |
| VASP | supercell | r2scan+rvv10 | 420 eV | 79 | one point |  | −832.58655 | 2.446 3.333 7.598 7.958 |
| VASP | supercell | r2scan+rvv10 | 420 eV | 79 | one point | -2 | −818.81914 | 3.181 6.271 7.898 8.409 |
| VASP | supercell | r2scan+rvv10 | 420 eV | 79 | one point | -1 | −825.65653 | 2.982 6.199 7.925 8.455; 2.417 3.237 7.415 7.950 |
| VASP | supercell | r2scan+rvv10 | 420 eV | 79 | one point | +1 | −837.14529 | 2.334 5.595 7.881 8.312; 2.261 2.341 7.129 7.916 |
| VASP | supercell | pbesol | 420 eV | 80 | one point |  | −641.89359 | 1.908 2.006 6.724 7.399 |
| VASP | supercell | hse06 | 420 eV | 79 | one point | +2 | −741.22562 | 1.423 1.488 8.075 8.421 |
| VASP | supercell | hse06 | 420 eV | 80 | one point |  | −742.74014 | 1.438 1.520 8.316 8.979 |
| VASP | supercell | hse06 | 420 eV | 79 | one point | +1 | −734.40145 | 1.470 5.271 8.260 8.677; 1.392 1.479 7.465 8.300 |
| VASP | supercell | hse06 | 420 eV | 79 | one point |  | −729.74866 | 1.588 2.768 7.941 8.340 |
| VASP | supercell | hse06 | 420 eV | 79 | one point | -1 | −722.69827 | 2.374 5.938 8.299 8.808; 1.555 2.675 7.709 8.330 |
| VASP | supercell | hse06 | 420 eV | 79 | one point | -2 | −715.86451 | 2.619 5.985 8.267 8.762 |
